# A shear to the peak of the stress for F1-1: Na3Hg2HN6O19

Its self-consistent runs, the preliminary ones and those for corrections included. Energies and band edges depend on the cutoff and k-points, and different programs and functionals share no zero. A gap that is reported also takes in k-points off these meshes
| Program | Functional | Cutoff (eV) | Cell | Å³/atom | k-points | Energy (eV) | Band edges on its mesh (eV) | Pressure (GPa) | Largest force (eV/Å) |
| --- | --- | --- | --- | --- | --- | --- | --- | --- | --- |
| Our DFT code | r2scan+rvv10 | 500 | Na6Hg4N12H2O38 | 12.105 | 8 | −90413.03467 | 2.9877 5.9978 | −0.001 | 0.0061 |
| Our DFT code | r2scan+rvv10 | 500 | Na6Hg4N12H2O38 | 12.105 | 22 | −90413.03474 | 2.9932 5.9978 | −0.001 | 0.0061 |
| Our DFT code | r2scan+rvv10 | 500 | Na6Hg4N12H2O38 | 12.105 | 10 | −90413.02921 | 2.9936 5.9906 | −0.026 | 0.0013 |
| Our DFT code | r2scan+rvv10 | 500 | Na6Hg4N12H2O38 | 12.226 | 10 | −90413.01898 | 2.8908 5.8722 | −0.273 | 0.0021 |
| Our DFT code | r2scan+rvv10 | 500 | Na6Hg4N12H2O38 | 12.226 | 10 | −90413.01903 | 2.8985 5.8791 | −0.288 | 0.0021 |
| Our DFT code | r2scan+rvv10 | 500 | Na6Hg4N12H2O38 | 12.226 | 10 | −90413.01815 | 2.8995 5.8697 | −0.311 | 0.0022 |
| Our DFT code | r2scan+rvv10 | 500 | Na6Hg4N12H2O38 | 12.091 | 10 | −90413.02952 | 3.0074 6.0057 | 0.003 | 0.0018 |
| Our DFT code | r2scan+rvv10 | 500 | Na6Hg4N12H2O38 | 12.046 | 10 | −90412.95044 | 3.0763 6.0227 | 0.026 | 0.0019 |
| Our DFT code | r2scan+rvv10 | 500 | Na6Hg4N12H2O38 | 12.058 | 10 | −90412.95110 | 3.0653 6.0087 | −0.002 | 0.0026 |
| Our DFT code | r2scan+rvv10 | 500 | Na6Hg4N12H2O38 | 12.014 | 10 | −90412.73294 | 3.1386 6.0567 | 0.217 | 0.0023 |
| Our DFT code | r2scan+rvv10 | 500 | Na6Hg4N12H2O38 | 12.103 | 10 | −90412.74485 | 3.0525 5.9861 | 0.056 | 0.0018 |
| Our DFT code | r2scan+rvv10 | 500 | Na6Hg4N12H2O38 | 12.150 | 10 | −90412.74942 | 3.0186 5.9498 | −0.011 | 0.0018 |
| Our DFT code | r2scan+rvv10 | 500 | Na6Hg4N12H2O38 | 12.144 | 10 | −90412.74932 | 3.0232 5.9555 | 0.001 | 0.0015 |
| Our DFT code | r2scan+rvv10 | 500 | Na6Hg4N12H2O38 | 12.227 | 10 | −90412.55801 | 3.0363 5.9159 | −0.080 | 0.0017 |
| Our DFT code | r2scan+rvv10 | 500 | Na6Hg4N12H2O38 | 12.200 | 10 | −90412.56344 | 3.0558 5.9437 | −0.008 | 0.0023 |
| Our DFT code | r2scan+rvv10 | 500 | Na6Hg4N12H2O38 | 12.197 | 10 | −90412.56359 | 3.0584 5.9465 | −0.002 | 0.0013 |
| Our DFT code | r2scan+rvv10 | 500 | Na6Hg4N12H2O38 | 12.248 | 10 | −90412.28575 | 3.0498 5.9085 | −0.050 | 0.0017 |
| Our DFT code | r2scan+rvv10 | 500 | Na6Hg4N12H2O38 | 12.209 | 10 | −90412.28787 | 3.0842 5.9453 | 0.037 | 0.0015 |
| Our DFT code | r2scan+rvv10 | 500 | Na6Hg4N12H2O38 | 12.225 | 10 | −90412.28730 | 3.0716 5.9295 | −0.002 | 0.0026 |
| Our DFT code | r2scan+rvv10 | 500 | Na6Hg4N12H2O38 | 12.253 | 10 | −90411.91371 | 3.0723 5.9008 | 0.073 | 0.0024 |
| Our DFT code | r2scan+rvv10 | 500 | Na6Hg4N12H2O38 | 12.286 | 10 | −90411.91415 | 3.0463 5.8719 | 0.005 | 0.0019 |
| Our DFT code | r2scan+rvv10 | 500 | Na6Hg4N12H2O38 | 12.347 | 10 | −90411.52540 | 3.0463 5.7048 | −0.117 | 0.0015 |
| Our DFT code | r2scan+rvv10 | 500 | Na6Hg4N12H2O38 | 12.301 | 10 | −90411.55919 | 3.0667 5.7274 | −0.035 | 0.0022 |
| Our DFT code | r2scan+rvv10 | 500 | Na6Hg4N12H2O38 | 12.281 | 10 | −90411.57169 | 3.0697 5.7365 | 0.006 | 0.0019 |
| Our DFT code | r2scan+rvv10 | 500 | Na6Hg4N12H2O38 | 12.256 | 10 | −90412.11245 | 3.0591 5.9020 | −0.011 | 0.0023 |
| Our DFT code | r2scan+rvv10 | 500 | Na6Hg4N12H2O38 | 12.284 | 10 | −90411.73969 | 3.0869 5.7662 | −0.055 | 0.0014 |
| Our DFT code | r2scan+rvv10 | 500 | Na6Hg4N12H2O38 | 12.259 | 10 | −90411.74172 | 3.1045 5.7788 | −0.012 | 0.0018 |
| Our DFT code | r2scan+rvv10 | 500 | Na6Hg4N12H2O38 | 12.252 | 10 | −90411.74405 | 3.1071 5.7834 | 0.004 | 0.0015 |
| Our DFT code | r2scan+rvv10 | 500 | Na6Hg4N12H2O38 | 12.271 | 10 | −90412.01619 | 3.0520 5.8874 | −0.005 | 0.0022 |
| Our DFT code | r2scan+rvv10 | 500 | Na6Hg4N12H2O38 | 12.270 | 10 | −90411.82240 | 3.1007 5.8088 | −0.030 | 0.0017 |
| Our DFT code | r2scan+rvv10 | 500 | Na6Hg4N12H2O38 | 12.254 | 10 | −90411.82002 | 3.1158 5.8122 | −0.011 | 0.0023 |
| Our DFT code | r2scan+rvv10 | 500 | Na6Hg4N12H2O38 | 12.248 | 10 | −90411.82074 | 3.1202 5.8150 | 0.000 | 0.0019 |
